# Phonons of S16 in DFT: K5Mn5Se3Br9

Calculated with VASP (r²SCAN+rVV10) and phonopy.

## The displacements

| Run | Atom | Displacement (Å) | Energy above the undisplaced cell (meV) | Restoring force over displacement (eV/Å²) | Electronic steps |
| --- | --- | --- | --- | --- | --- |
| 1 | K 1 | −0.0057 −0.0192 0.0000 | 0.29 | 1.592 | 26 |
| 2 | K 1 | −0.0200 −0.0000 −0.0000 | 0.41 | 2.039 | 25 |
| 3 | K 1 | −0.0019 0.0004 −0.0199 | 0.44 | 2.002 | 23 |
| 4 | K 3 | −0.0057 −0.0192 0.0000 | 0.35 | 1.806 | 26 |
| 5 | K 3 | −0.0200 −0.0000 −0.0000 | 0.41 | 2.027 | 26 |
| 6 | K 3 | −0.0019 0.0004 −0.0199 | 0.32 | 1.833 | 25 |
| 7 | K 5 | −0.0057 −0.0192 0.0000 | 0.34 | 1.880 | 25 |
| 8 | K 5 | −0.0200 −0.0000 −0.0000 | 0.35 | 1.842 | 25 |
| 9 | K 5 | −0.0019 0.0004 −0.0199 | 0.44 | 1.154 | 25 |
| 10 | K 7 | −0.0057 −0.0192 0.0000 | 0.33 | 1.381 | 26 |
| 11 | K 7 | −0.0200 −0.0000 −0.0000 | 0.47 | 2.340 | 25 |
| 12 | K 7 | −0.0019 0.0004 −0.0199 | 0.31 | 2.609 | 25 |
| 13 | K 9 | −0.0057 −0.0192 0.0000 | 0.36 | 1.655 | 26 |
| 14 | K 9 | −0.0200 −0.0000 −0.0000 | 0.37 | 1.873 | 25 |
| 15 | K 9 | −0.0019 0.0004 −0.0199 | 0.13 | 1.586 | 25 |
| 16 | Mn 11 | −0.0057 −0.0192 0.0000 | 0.48 | 2.782 | 25 |
| 17 | Mn 11 | −0.0200 −0.0000 −0.0000 | 0.50 | 2.549 | 26 |
| 18 | Mn 11 | −0.0019 0.0004 −0.0199 | 0.82 | 5.098 | 25 |
| 19 | Mn 13 | −0.0057 −0.0192 0.0000 | 1.26 | 6.599 | 26 |
| 20 | Mn 13 | −0.0200 −0.0000 −0.0000 | 1.46 | 6.937 | 25 |
| 21 | Mn 13 | −0.0019 0.0004 −0.0199 | 1.14 | 5.661 | 25 |
| 22 | Mn 15 | −0.0057 −0.0192 0.0000 | 0.62 | 3.093 | 26 |
| 23 | Mn 15 | −0.0200 −0.0000 −0.0000 | 0.53 | 2.907 | 26 |
| 24 | Mn 15 | −0.0019 0.0004 −0.0199 | 1.12 | 5.976 | 25 |
| 25 | Mn 17 | −0.0057 −0.0192 0.0000 | 1.36 | 6.382 | 25 |
| 26 | Mn 17 | −0.0200 −0.0000 −0.0000 | 1.25 | 6.158 | 25 |
| 27 | Mn 17 | −0.0019 0.0004 −0.0199 | 1.29 | 5.590 | 23 |
| 28 | Mn 19 | −0.0057 −0.0192 0.0000 | 1.19 | 5.204 | 25 |
| 29 | Mn 19 | −0.0200 −0.0000 −0.0000 | 1.46 | 7.367 | 26 |
| 30 | Mn 19 | −0.0019 0.0004 −0.0199 | 1.29 | 7.251 | 25 |
| 31 | Se 21 | −0.0057 −0.0192 0.0000 | 0.78 | 4.612 | 26 |
| 32 | Se 21 | −0.0200 −0.0000 −0.0000 | 1.61 | 7.985 | 25 |
| 33 | Se 21 | −0.0019 0.0004 −0.0199 | 1.31 | 7.352 | 25 |
| 34 | Se 23 | −0.0057 −0.0192 0.0000 | 1.24 | 5.768 | 25 |
| 35 | Se 23 | −0.0200 −0.0000 −0.0000 | 1.72 | 8.463 | 26 |
| 36 | Se 23 | −0.0019 0.0004 −0.0199 | 1.04 | 5.530 | 25 |
| 37 | Se 25 | −0.0057 −0.0192 0.0000 | 0.54 | 3.194 | 26 |
| 38 | Se 25 | −0.0200 −0.0000 −0.0000 | 1.79 | 9.044 | 26 |
| 39 | Se 25 | −0.0019 0.0004 −0.0199 | 2.02 | 8.078 | 25 |
| 40 | Br 27 | −0.0057 −0.0192 0.0000 | 0.87 | 4.184 | 25 |
| 41 | Br 27 | −0.0200 −0.0000 −0.0000 | 0.20 | 0.980 | 25 |
| 42 | Br 27 | −0.0019 0.0004 −0.0199 | 0.54 | 2.730 | 26 |
| 43 | Br 29 | −0.0057 −0.0192 0.0000 | 0.42 | 2.933 | 26 |
| 44 | Br 29 | −0.0200 −0.0000 −0.0000 | 0.52 | 2.605 | 25 |
| 45 | Br 29 | −0.0019 0.0004 −0.0199 | 0.59 | 2.130 | 25 |
| 46 | Br 31 | −0.0057 −0.0192 0.0000 | 0.45 | 2.508 | 25 |
| 47 | Br 31 | −0.0200 −0.0000 −0.0000 | 0.40 | 1.893 | 26 |
| 48 | Br 31 | −0.0019 0.0004 −0.0199 | 1.34 | 5.735 | 23 |
| 49 | Br 33 | −0.0057 −0.0192 0.0000 | 0.24 | 1.770 | 25 |
| 50 | Br 33 | −0.0200 −0.0000 −0.0000 | 0.21 | 1.093 | 25 |
| 51 | Br 33 | −0.0019 0.0004 −0.0199 | 0.90 | 5.103 | 26 |
| 52 | Br 35 | −0.0057 −0.0192 0.0000 | 0.63 | 2.940 | 25 |
| 53 | Br 35 | −0.0200 −0.0000 −0.0000 | 0.51 | 2.557 | 25 |
| 54 | Br 35 | −0.0019 0.0004 −0.0199 | 0.60 | 2.485 | 26 |
| 55 | Br 37 | −0.0057 −0.0192 0.0000 | 0.65 | 3.090 | 25 |
| 56 | Br 37 | −0.0200 −0.0000 −0.0000 | 0.52 | 2.591 | 25 |
| 57 | Br 37 | −0.0019 0.0004 −0.0199 | 0.52 | 2.748 | 25 |
| 58 | Br 39 | −0.0057 −0.0192 0.0000 | 0.41 | 1.797 | 26 |
| 59 | Br 39 | −0.0200 −0.0000 −0.0000 | 0.49 | 2.530 | 25 |
| 60 | Br 39 | −0.0019 0.0004 −0.0199 | 0.74 | 4.706 | 26 |
| 61 | Br 41 | −0.0057 −0.0192 0.0000 | 0.55 | 2.956 | 25 |
| 62 | Br 41 | −0.0200 −0.0000 −0.0000 | 0.52 | 2.566 | 25 |
| 63 | Br 41 | −0.0019 0.0004 −0.0199 | 0.54 | 2.666 | 25 |
| 64 | Br 43 | −0.0057 −0.0192 0.0000 | 1.07 | 5.100 | 26 |
| 65 | Br 43 | −0.0200 −0.0000 −0.0000 | 0.39 | 1.884 | 25 |
| 66 | Br 43 | −0.0019 0.0004 −0.0199 | 0.54 | 2.500 | 25 |
| 67 | K 1 | 0.0057 0.0192 −0.0000 | 0.33 | 1.557 | 26 |
| 68 | K 1 | 0.0200 0.0000 0.0000 | 0.41 | 2.040 | 25 |
| 69 | K 1 | 0.0019 −0.0004 0.0199 | 0.39 | 2.046 | 25 |
| 70 | K 3 | 0.0057 0.0192 −0.0000 | 0.36 | 1.760 | 26 |
| 71 | K 3 | 0.0200 0.0000 0.0000 | 0.40 | 2.026 | 26 |
| 72 | K 3 | 0.0019 −0.0004 0.0199 | 0.41 | 1.797 | 26 |
| 73 | K 5 | 0.0057 0.0192 −0.0000 | 0.41 | 1.879 | 25 |
| 74 | K 5 | 0.0200 0.0000 0.0000 | 0.38 | 1.843 | 26 |
| 75 | K 5 | 0.0019 −0.0004 0.0199 | 0.02 | 1.189 | 25 |
| 76 | K 7 | 0.0057 0.0192 −0.0000 | 0.20 | 1.262 | 26 |
| 77 | K 7 | 0.0200 0.0000 0.0000 | 0.47 | 2.335 | 25 |
| 78 | K 7 | 0.0019 −0.0004 0.0199 | 0.72 | 2.600 | 25 |
| 79 | K 9 | 0.0057 0.0192 −0.0000 | 0.31 | 1.690 | 26 |
| 80 | K 9 | 0.0200 0.0000 0.0000 | 0.38 | 1.875 | 25 |
| 81 | K 9 | 0.0019 −0.0004 0.0199 | 0.50 | 1.580 | 26 |
| 82 | Mn 11 | 0.0057 0.0192 −0.0000 | 0.64 | 2.811 | 26 |
| 83 | Mn 11 | 0.0200 0.0000 0.0000 | 0.52 | 2.633 | 25 |
| 84 | Mn 11 | 0.0019 −0.0004 0.0199 | 1.36 | 6.049 | 25 |
| 85 | Mn 13 | 0.0057 0.0192 −0.0000 | 1.30 | 5.962 | 25 |
| 86 | Mn 13 | 0.0200 0.0000 0.0000 | 1.39 | 7.503 | 26 |
| 87 | Mn 13 | 0.0019 −0.0004 0.0199 | 1.15 | 5.712 | 25 |
| 88 | Mn 15 | 0.0057 0.0192 −0.0000 | 0.55 | 2.796 | 25 |
| 89 | Mn 15 | 0.0200 0.0000 0.0000 | 0.48 | 2.342 | 25 |
| 90 | Mn 15 | 0.0019 −0.0004 0.0199 | 1.07 | 5.331 | 25 |
| 91 | Mn 17 | 0.0057 0.0192 −0.0000 | 1.21 | 6.404 | 23 |
| 92 | Mn 17 | 0.0200 0.0000 0.0000 | 1.36 | 7.011 | 25 |
| 93 | Mn 17 | 0.0019 −0.0004 0.0199 | 1.08 | 6.126 | 25 |
| 94 | Mn 19 | 0.0057 0.0192 −0.0000 | 0.69 | 4.187 | 25 |
| 95 | Mn 19 | 0.0200 0.0000 0.0000 | 1.53 | 7.507 | 25 |
| 96 | Mn 19 | 0.0019 −0.0004 0.0199 | 1.49 | 6.655 | 25 |
| 97 | Se 21 | 0.0057 0.0192 −0.0000 | 1.07 | 4.642 | 25 |
| 98 | Se 21 | 0.0200 0.0000 0.0000 | 1.59 | 7.985 | 25 |
| 99 | Se 21 | 0.0019 −0.0004 0.0199 | 1.58 | 7.075 | 26 |
| 100 | Se 23 | 0.0057 0.0192 −0.0000 | 1.09 | 5.879 | 25 |
| 101 | Se 23 | 0.0200 0.0000 0.0000 | 1.67 | 8.466 | 25 |
| 102 | Se 23 | 0.0019 −0.0004 0.0199 | 1.12 | 5.266 | 25 |
| 103 | Se 25 | 0.0057 0.0192 −0.0000 | 0.75 | 3.250 | 25 |
| 104 | Se 25 | 0.0200 0.0000 0.0000 | 1.83 | 9.042 | 25 |
| 105 | Se 25 | 0.0019 −0.0004 0.0199 | 1.17 | 7.815 | 25 |
| 106 | Br 27 | 0.0057 0.0192 −0.0000 | 0.81 | 4.280 | 25 |
| 107 | Br 27 | 0.0200 0.0000 0.0000 | 0.19 | 0.969 | 25 |
| 108 | Br 27 | 0.0019 −0.0004 0.0199 | 0.56 | 2.762 | 26 |
| 109 | Br 29 | 0.0057 0.0192 −0.0000 | 0.76 | 3.023 | 25 |
| 110 | Br 29 | 0.0200 0.0000 0.0000 | 0.51 | 2.610 | 26 |
| 111 | Br 29 | 0.0019 −0.0004 0.0199 | 0.27 | 2.162 | 26 |
| 112 | Br 31 | 0.0057 0.0192 −0.0000 | 0.54 | 2.464 | 25 |
| 113 | Br 31 | 0.0200 0.0000 0.0000 | 0.35 | 1.868 | 25 |
| 114 | Br 31 | 0.0019 −0.0004 0.0199 | 0.91 | 5.619 | 25 |
| 115 | Br 33 | 0.0057 0.0192 −0.0000 | 0.48 | 1.836 | 26 |
| 116 | Br 33 | 0.0200 0.0000 0.0000 | 0.22 | 1.086 | 25 |
| 117 | Br 33 | 0.0019 −0.0004 0.0199 | 1.08 | 4.799 | 26 |
| 118 | Br 35 | 0.0057 0.0192 −0.0000 | 0.55 | 3.024 | 26 |
| 119 | Br 35 | 0.0200 0.0000 0.0000 | 0.50 | 2.571 | 25 |
| 120 | Br 35 | 0.0019 −0.0004 0.0199 | 0.38 | 2.442 | 26 |
| 121 | Br 37 | 0.0057 0.0192 −0.0000 | 0.56 | 2.978 | 25 |
| 122 | Br 37 | 0.0200 0.0000 0.0000 | 0.51 | 2.597 | 25 |
| 123 | Br 37 | 0.0019 −0.0004 0.0199 | 0.57 | 2.730 | 26 |
| 124 | Br 39 | 0.0057 0.0192 −0.0000 | 0.32 | 1.843 | 26 |
| 125 | Br 39 | 0.0200 0.0000 0.0000 | 0.52 | 2.520 | 26 |
| 126 | Br 39 | 0.0019 −0.0004 0.0199 | 1.19 | 4.917 | 25 |
| 127 | Br 41 | 0.0057 0.0192 −0.0000 | 0.61 | 2.867 | 25 |
| 128 | Br 41 | 0.0200 0.0000 0.0000 | 0.49 | 2.551 | 25 |
| 129 | Br 41 | 0.0019 −0.0004 0.0199 | 0.54 | 2.681 | 26 |
| 130 | Br 43 | 0.0057 0.0192 −0.0000 | 1.05 | 5.451 | 25 |
| 131 | Br 43 | 0.0200 0.0000 0.0000 | 0.37 | 1.901 | 26 |
| 132 | Br 43 | 0.0019 −0.0004 0.0199 | 0.47 | 2.525 | 25 |

## The run that the report quotes

```
DAV:  20    -0.625058515292E+03   -0.11572E-04   -0.11227E-04  7360   0.943E-02    0.157E-02
DAV:  21    -0.625058525195E+03   -0.99030E-05   -0.10425E-04  7424   0.651E-02    0.907E-03
DAV:  22    -0.625058527907E+03   -0.27116E-05   -0.73798E-05  6552   0.495E-02    0.759E-03
DAV:  23    -0.625058534537E+03   -0.66300E-05   -0.58221E-06  4632   0.233E-02    0.528E-03
DAV:  24    -0.625058539501E+03   -0.49643E-05   -0.16022E-06  3728   0.175E-02    0.222E-03
DAV:  25    -0.625058541190E+03   -0.16886E-05   -0.35057E-06  4120   0.136E-02    0.144E-03
DAV:  26    -0.625058541586E+03   -0.39594E-06   -0.11302E-06  3664   0.137E-02
   1 F= -.62505854E+03 E0= -.62505854E+03  d E =-.826003E-18  mag=    49.9999
```

```
  FREE ENERGIE OF THE ION-ELECTRON SYSTEM (eV)
  ---------------------------------------------------
  free  energy   TOTEN  =      -625.05854159 eV

  energy  without entropy=     -625.05854159  energy(sigma->0) =     -625.05854159
 POSITION                                       TOTAL-FORCE (eV/Angst)
 -----------------------------------------------------------------------------------
     -9.58799     -1.30209    -11.79532        -0.000178     -0.000085      0.003648
     -5.44767     -1.30176    -11.79507        -0.000182     -0.000074      0.003593
     -5.44828     -1.26677     -2.21920        -0.005737     -0.003915     -0.003033
     -1.30796     -1.26644     -2.21894        -0.003224      0.004436     -0.003479
     -9.58451     -5.16967    -19.05545        -0.001903     -0.001100      0.008169
     -5.44419     -5.16934    -19.05519         0.000055     -0.001260      0.008119
     -9.58731     -4.58985    -14.30806        -0.000327      0.003584     -0.009588
     -5.44699     -4.58952    -14.30781        -0.000183      0.003601     -0.009573
     -7.51962     -1.14611     -6.98300        -0.001157      0.002230     -0.006520
     -3.37930     -1.14577     -6.98274        -0.000088      0.001810     -0.007343
     -7.51807     -4.67820     -4.45387        -0.005877     -0.004579     -0.010469
     -3.37775     -4.67787     -4.45361         0.003227     -0.004564     -0.010778
     -9.58635     -1.60836    -20.16359         0.000741     -0.006242     -0.002798
     -5.44603     -1.60802    -20.16333         0.007459     -0.009476     -0.000274
     -7.52206     -4.69227     -9.46322        -0.001512     -0.000128      0.000456
     -3.38174     -4.69194     -9.46296        -0.001188     -0.000065      0.000516
     -7.51271     -1.43989    -16.79981         0.000569      0.006391      0.004271
     -3.37238     -1.43956    -16.79956         0.001266      0.005648      0.003577
     -9.58679     -4.60546     -0.75442        -0.065680     -0.011709      0.028893
     -5.44647     -4.60513     -0.75416        -0.061092      0.030325     -0.045556
     -9.58346     -0.50344    -17.89821         0.000831     -0.005306     -0.006537
     -5.44314     -0.50311    -17.89795        -0.000511     -0.005036     -0.007519
     -7.51593     -2.98294    -20.48735        -0.000505      0.002738     -0.006011
     -3.37561     -2.98261    -20.48709        -0.001974      0.006711      0.003738
     -7.53691     -3.93992     -1.98703         0.179681     -0.002677      0.018419
     -3.37659     -3.93958     -1.98678        -0.023102     -0.003964      0.022075
     -9.58743      0.38072    -21.88079        -0.000445     -0.001307      0.001707
     -5.44711      0.38106    -21.88054        -0.001258      0.006523     -0.003630
     -9.58949     -6.47687    -10.03598        -0.000218     -0.009135      0.009072
     -5.44917     -6.47654    -10.03572        -0.000237     -0.009151      0.009068
     -7.52002     -5.59180     -7.01141         0.001005     -0.003394      0.012222
     -3.37969     -5.59147     -7.01115         0.000547     -0.003352      0.012196
     -7.51560     -0.78174    -14.32090        -0.000541     -0.004440     -0.002689
     -3.37528     -0.78141    -14.32064        -0.000646     -0.004360     -0.002669
     -9.58845     -6.52157     -4.04624        -0.003661     -0.002706      0.000928
     -5.44813     -6.52123     -4.04598        -0.004627      0.006981      0.009832
     -9.59076     -2.94876     -8.95429         0.000059      0.004123      0.000323
     -5.45044     -2.94843     -8.95404         0.000133      0.004338      0.000711
     -7.51807     -3.91551    -11.97365        -0.000820      0.004027     -0.012631
     -3.37775     -3.91517    -11.97339        -0.000878      0.004012     -0.012602
     -9.58912     -2.95317     -5.07200        -0.004352      0.002226     -0.006185
     -5.44880     -2.95284     -5.07174        -0.003819     -0.001989      0.004787
     -7.51621     -3.96043    -16.64305         0.000207      0.000191      0.001426
     -3.37589     -3.96010    -16.64280         0.000144      0.000119      0.002137
 -----------------------------------------------------------------------------------
    total drift:                                0.010704     -0.021452     -0.012547
```

## Frequencies at the wave vectors that the supercell holds, in THz

(0.500, 0.000, 0.000): 0.29 1.33 1.43 1.51 1.55 1.57 1.73 1.76 1.81 1.85 1.92 1.95 2.04 2.05 2.14 2.20 2.21 2.25 2.31 2.34 2.36 2.39 2.45 2.50 2.58 2.59 2.65 2.75 2.77 2.87 2.89 2.96 3.09 3.17 3.24 3.36 3.42 3.45 3.53 3.59 3.61 3.74 3.77 3.93 4.05 4.09 4.16 4.19 4.33 4.35 4.53 4.67 4.72 4.73 4.86 5.59 5.65 5.69 5.88 6.06 6.46 6.76 6.79 6.90 6.95 7.06

Further known sources of error: the phonons' missing dipole–dipole term.
